# More states and competing phases in DFT: Cs5K5Rb6Tl5Au6Cl18F9

DFT here is VASP in r²SCAN+rVV10.

S2, as DFT relaxed it:
P1; a 11.634, b 12.555, c 12.909, α 116.3, β 110.2, γ 90.0
Cs 0.499 0.984 0.603
Cs 0.758 0.301 0.126
Cs 0.015 0.239 0.423
Cs 0.193 0.145 0.740
Cs 0.686 0.903 0.878
K 0.171 0.577 0.675
K 0.344 0.902 0.915
K 0.441 0.282 0.164
K 0.396 0.631 0.326
K 0.423 0.605 0.582
Rb 0.815 0.732 0.424
Rb 0.140 0.877 0.160
Rb 0.052 0.521 0.013
Rb 0.640 0.051 0.269
Rb 0.373 0.285 0.449
Rb 0.684 0.464 0.494
Tl 0.666 0.427 0.807
Tl 0.550 0.683 0.956
Tl 0.124 0.458 0.305
Tl 0.131 0.791 0.411
Tl 0.055 0.098 0.024
Au 0.856 0.071 0.669
Au 0.458 0.445 0.958
Au 0.853 0.772 0.158
Au 0.969 0.767 0.792
Au 0.409 0.752 0.133
Au 0.828 0.292 0.642
Cl 0.649 0.742 0.577
Cl 0.806 0.140 0.842
Cl 0.227 0.047 0.455
Cl 0.361 0.377 0.746
Cl 0.233 0.677 0.954
Cl 0.847 0.585 0.146
Cl 0.876 0.961 0.174
Cl 0.935 0.509 0.435
Cl 0.556 0.506 0.167
Cl 0.069 0.851 0.713
Cl 0.476 0.106 0.899
Cl 0.902 0.009 0.494
Cl 0.171 0.296 0.024
Cl 0.877 0.679 0.873
Cl 0.566 0.838 0.325
Cl 0.623 0.196 0.545
Cl 0.325 0.067 0.167
Cl 0.029 0.389 0.726
F 0.019 0.250 0.205
F 0.568 0.477 0.652
F 0.562 0.891 0.031
F 0.216 0.436 0.489
F 0.663 0.265 0.281
F 0.396 0.700 0.789
F 0.193 0.706 0.235
F 0.420 0.444 0.365
F 0.331 0.762 0.511
Cs has 6 or 7 Cl/F at 2.79–3.80 Å (uncounted ones from 3.73); K has 6 Cl/F at 2.50–3.52 Å (uncounted ones from 3.56); Rb has 5 to 7 Cl/F at 2.63–3.64 Å; Tl has 2 to 4 Cl/F at 2.28–3.26 Å (uncounted ones from 3.28); Au has 2 Cl at 2.28–2.30 Å.

The relaxation of S2 on the coarser k-mesh, printed by the script:
step    energy/eV  volume/Å³  force/(eV/Å)  pressure/GPa  cycles
   1  -1054.99728    1571.73        0.2734         0.212      14
   2  -1054.98696   1540.497        0.2733         0.538      20
   3   -1055.0532   1559.253        0.0234         0.047      27

VASP's OSZICAR for S2, on the final 2×2×2 k-mesh:
       N       E                     dE             d eps       ncg     rms          rms(c)
DAV:   1    -0.105768889824E+04   -0.10577E+04   -0.34955E+01  9120   0.468E+01    0.497E+01
DAV:   2    -0.105575554521E+04    0.19334E+01   -0.81612E+00  9030   0.167E+01    0.305E+01
DAV:   3    -0.105529570736E+04    0.45984E+00   -0.56281E+00  9210   0.144E+01    0.634E+00
DAV:   4    -0.105510590677E+04    0.18980E+00   -0.14559E+00  8880   0.874E+00    0.519E+00
DAV:   5    -0.105509279150E+04    0.13115E-01   -0.40944E-01 10095   0.205E+00    0.208E+00
DAV:   6    -0.105508300901E+04    0.97825E-02   -0.74874E-02 10245   0.197E+00    0.203E+00
DAV:   7    -0.105507260001E+04    0.10409E-01   -0.29323E-02  9255   0.663E-01    0.481E-01
DAV:   8    -0.105507083554E+04    0.17645E-02   -0.10036E-02 10440   0.525E-01    0.777E-01
DAV:   9    -0.105506852905E+04    0.23065E-02   -0.50280E-03  9645   0.371E-01    0.197E-01
DAV:  10    -0.105506839334E+04    0.13571E-03   -0.25407E-03  9930   0.177E-01    0.954E-02
DAV:  11    -0.105506835842E+04    0.34913E-04   -0.63604E-04 10410   0.101E-01    0.785E-02
DAV:  12    -0.105506835882E+04   -0.39193E-06   -0.17847E-04  8925   0.618E-02    0.494E-02
DAV:  13    -0.105506835689E+04    0.19221E-05   -0.34910E-05  5070   0.345E-02
   1 F= -.10550684E+04 E0= -.10550684E+04  d E =-.380735E-18

S3, as DFT relaxed it:
P1; a 11.716, b 12.494, c 12.881, α 116.5, β 110.5, γ 90.2
Cs 0.497 0.980 0.597
Cs 0.761 0.293 0.126
Cs 0.015 0.240 0.424
Cs 0.193 0.150 0.743
Cs 0.675 0.898 0.876
K 0.176 0.583 0.676
K 0.345 0.905 0.918
K 0.451 0.276 0.167
K 0.639 0.051 0.270
K 0.426 0.604 0.581
Rb 0.814 0.732 0.424
Rb 0.132 0.879 0.158
Rb 0.043 0.520 0.009
Rb 0.386 0.618 0.308
Rb 0.370 0.283 0.450
Rb 0.688 0.463 0.497
Tl 0.662 0.423 0.807
Tl 0.552 0.686 0.962
Tl 0.116 0.463 0.308
Tl 0.128 0.793 0.415
Tl 0.064 0.105 0.026
Au 0.857 0.071 0.670
Au 0.458 0.444 0.954
Au 0.848 0.774 0.158
Au 0.965 0.766 0.793
Au 0.407 0.757 0.131
Au 0.826 0.291 0.640
Cl 0.650 0.742 0.576
Cl 0.807 0.137 0.843
Cl 0.225 0.047 0.457
Cl 0.353 0.384 0.744
Cl 0.228 0.679 0.954
Cl 0.845 0.586 0.145
Cl 0.869 0.964 0.175
Cl 0.935 0.510 0.436
Cl 0.564 0.498 0.163
Cl 0.068 0.851 0.717
Cl 0.475 0.106 0.896
Cl 0.902 0.011 0.495
Cl 0.186 0.311 0.037
Cl 0.870 0.678 0.871
Cl 0.572 0.843 0.320
Cl 0.622 0.192 0.538
Cl 0.331 0.064 0.172
Cl 0.025 0.392 0.725
F 0.021 0.249 0.205
F 0.569 0.477 0.655
F 0.562 0.897 0.042
F 0.217 0.440 0.489
F 0.672 0.256 0.285
F 0.403 0.706 0.791
F 0.176 0.709 0.232
F 0.431 0.436 0.368
F 0.327 0.760 0.510
Cs has 6 or 7 Cl/F at 2.80–3.83 Å (uncounted ones from 3.51); K has 6 or 7 Cl/F at 2.49–3.47 Å; Rb has 6 or 7 Cl/F at 2.65–3.76 Å (uncounted ones from 3.83); Tl has 2 to 4 Cl/F at 2.28–3.27 Å; Au has 2 Cl at 2.28–2.30 Å.

The relaxation of S3 on the coarser k-mesh, printed by the script:
step    energy/eV  volume/Å³  force/(eV/Å)  pressure/GPa  cycles
   1  -1054.99872   1569.827        0.2651         0.204      14
   2  -1054.99027    1538.63        0.2645          0.59      23
   3  -1055.05329   1556.232        0.0562         0.007      23
   4  -1055.05118   1548.221        0.0515         0.046      46
   5  -1055.05849   1552.442        0.0242          0.05      31

VASP's OSZICAR for S3, on the final 2×2×2 k-mesh:
       N       E                     dE             d eps       ncg     rms          rms(c)
DAV:   1    -0.105517547794E+04   -0.10552E+04   -0.12313E+01  8100   0.148E+01    0.873E+00
DAV:   2    -0.105511284613E+04    0.62632E-01   -0.13586E+00  8925   0.735E+00    0.773E+00
DAV:   3    -0.105509612598E+04    0.16720E-01   -0.22807E-01 10140   0.206E+00    0.603E+00
DAV:   4    -0.105507746454E+04    0.18661E-01   -0.85677E-02  9900   0.178E+00    0.184E+00
DAV:   5    -0.105507718160E+04    0.28295E-03   -0.36870E-02  9870   0.697E-01    0.882E-01
DAV:   6    -0.105507490911E+04    0.22725E-02   -0.81442E-03 10380   0.354E-01    0.651E-01
DAV:   7    -0.105507439323E+04    0.51588E-03   -0.28140E-03 10455   0.249E-01    0.555E-01
DAV:   8    -0.105507418845E+04    0.20478E-03   -0.10495E-03 10500   0.149E-01    0.437E-01
DAV:   9    -0.105507392971E+04    0.25874E-03   -0.59439E-04  9240   0.123E-01    0.123E-01
DAV:  10    -0.105507396358E+04   -0.33879E-04   -0.27251E-04  9315   0.640E-02    0.141E-01
DAV:  11    -0.105507393072E+04    0.32864E-04   -0.40034E-05  5220   0.460E-02    0.685E-02
DAV:  12    -0.105507390784E+04    0.22876E-04   -0.13892E-04  7035   0.429E-02    0.172E-02
DAV:  13    -0.105507390883E+04   -0.98081E-06   -0.31771E-05  4815   0.268E-02
   1 F= -.10550739E+04 E0= -.10550739E+04  d E =-.790755E-21

S5, as DFT relaxed it:
P1; a 11.646, b 12.528, c 12.904, α 115.7, β 110.2, γ 90.3
Cs 0.816 0.734 0.424
Cs 0.496 0.981 0.607
Cs 0.754 0.297 0.121
Cs 0.022 0.237 0.422
Cs 0.674 0.894 0.878
K 0.147 0.883 0.175
K 0.348 0.908 0.922
K 0.430 0.279 0.158
K 0.395 0.634 0.326
K 0.422 0.600 0.581
Rb 0.174 0.585 0.676
Rb 0.199 0.155 0.741
Rb 0.060 0.523 0.012
Rb 0.651 0.059 0.281
Rb 0.375 0.280 0.446
Rb 0.681 0.462 0.487
Tl 0.664 0.430 0.806
Tl 0.553 0.690 0.974
Tl 0.128 0.450 0.297
Tl 0.129 0.788 0.408
Tl 0.050 0.090 0.020
Au 0.865 0.075 0.679
Au 0.452 0.443 0.953
Au 0.858 0.768 0.151
Au 0.969 0.772 0.796
Au 0.404 0.768 0.143
Au 0.830 0.292 0.645
Cl 0.642 0.739 0.579
Cl 0.799 0.131 0.841
Cl 0.227 0.044 0.458
Cl 0.357 0.377 0.743
Cl 0.230 0.696 0.964
Cl 0.848 0.578 0.135
Cl 0.885 0.959 0.172
Cl 0.933 0.497 0.424
Cl 0.549 0.505 0.163
Cl 0.073 0.860 0.722
Cl 0.465 0.109 0.894
Cl 0.924 0.024 0.514
Cl 0.162 0.283 0.004
Cl 0.874 0.677 0.870
Cl 0.561 0.850 0.334
Cl 0.626 0.195 0.552
Cl 0.319 0.063 0.170
Cl 0.031 0.387 0.725
F 0.018 0.245 0.200
F 0.567 0.470 0.643
F 0.566 0.899 0.047
F 0.218 0.429 0.481
F 0.651 0.265 0.275
F 0.417 0.713 0.799
F 0.193 0.713 0.234
F 0.410 0.442 0.358
F 0.326 0.755 0.508
Cs has 7 Cl/F at 2.80–3.68 Å; K has 5 or 6 Cl/F at 2.53–3.31 Å; Rb has 5 to 7 Cl/F at 2.61–3.85 Å (uncounted ones from 3.64); Tl has 2 to 4 Cl/F at 2.28–3.25 Å (uncounted ones from 3.11); Au has 2 Cl at 2.27–2.30 Å.

The relaxation of S5 on the coarser k-mesh, printed by the script:
step    energy/eV  volume/Å³  force/(eV/Å)  pressure/GPa  cycles
   1  -1054.88851   1581.472        0.2614         0.247      17
   2  -1054.88054   1550.045        0.2704         0.513      29
   3  -1054.94747   1568.078        0.0678          0.04      26
   4  -1054.95276    1558.16         0.031         0.078       5
   5  -1054.95682   1565.359        0.0188         0.011      30

VASP's OSZICAR for S5, on the final 2×2×2 k-mesh:
       N       E                     dE             d eps       ncg     rms          rms(c)
DAV:   1    -0.105516080246E+04   -0.10552E+04   -0.13176E+01  8265   0.159E+01    0.659E+00
DAV:   2    -0.105500585544E+04    0.15495E+00   -0.16858E+00  8595   0.862E+00    0.947E+00
DAV:   3    -0.105501228076E+04   -0.64253E-02   -0.31949E-01  9750   0.198E+00    0.862E+00
DAV:   4    -0.105501293661E+04   -0.65585E-03   -0.57882E-02 10365   0.146E+00    0.587E+00
DAV:   5    -0.105497806856E+04    0.34868E-01   -0.90349E-02  9600   0.201E+00    0.337E+00
DAV:   6    -0.105497614735E+04    0.19212E-02   -0.69166E-02  9990   0.968E-01    0.409E+00
DAV:   7    -0.105497639280E+04   -0.24545E-03   -0.69076E-03 10425   0.287E-01    0.480E+00
DAV:   8    -0.105497996164E+04   -0.35688E-02   -0.45164E-03  9990   0.319E-01    0.746E+00
DAV:   9    -0.105497167502E+04    0.82866E-02   -0.31480E-02  9180   0.940E-01    0.965E-01
DAV:  10    -0.105497730475E+04   -0.56297E-02   -0.51744E-02  9780   0.907E-01    0.109E+01
DAV:  11    -0.105497512622E+04    0.21785E-02   -0.75980E-03  9300   0.280E-01    0.915E+00
DAV:  12    -0.105497504453E+04    0.81691E-04   -0.49430E-04  9390   0.882E-02    0.934E+00
DAV:  13    -0.105497225393E+04    0.27906E-02   -0.32532E-03  9420   0.296E-01    0.645E+00
DAV:  14    -0.105497063820E+04    0.16157E-02   -0.13096E-02  9495   0.448E-01    0.369E-01
DAV:  15    -0.105497060561E+04    0.32584E-04   -0.25143E-03  9210   0.193E-01    0.329E-01
DAV:  16    -0.105497057775E+04    0.27861E-04   -0.44521E-04  8835   0.746E-02    0.343E-01
DAV:  17    -0.105497054851E+04    0.29239E-04   -0.20570E-04  8205   0.750E-02    0.340E-01
DAV:  18    -0.105497050950E+04    0.39010E-04   -0.47915E-04  9525   0.130E-01    0.528E-01
DAV:  19    -0.105497050775E+04    0.17564E-05   -0.12176E-04  7320   0.435E-02
   1 F= -.10549705E+04 E0= -.10549705E+04  d E =-.243521-113
